# Self-consistent phonons for S2: Zn4Cu5Si2

Its self-consistent runs, the preliminary ones and those for corrections included. Energies and band edges depend on the cutoff and k-points, and different programs and functionals share no zero
| Program | Functional | Cutoff (eV) | Cell | Å³/atom | k-points | Energy (eV) | Pressure (GPa) | Largest force (eV/Å) |
| --- | --- | --- | --- | --- | --- | --- | --- | --- |
| Our DFT code | r2scan+rvv10 | 500 | Cu10Zn8Si4 | 12.701 | 12 | −95454.01322 | −0.363 | 0.0337 |
| Our DFT code | r2scan+rvv10 | 500 | Cu10Zn8Si4 | 12.681 | 36 | −95454.09927 | 0.004 | 0.0019 |
| Our DFT code | r2scan+rvv10 | 500 | Cu10Zn8Si4 | 12.681 | 72 | −95454.09330 | 0.011 | 0.0110 |
| Our DFT code | r2scan+rvv10 | 500 | Cu10Zn8Si4 | 12.681 | 48 | −95454.09000 | 0.026 | 0.0164 |
| Our DFT code | r2scan+rvv10 | 500 | Cu20Zn16Si8 | 12.924 | 24 | −190905.84057 | −0.090 | 2.1090 |
| Our DFT code | r2scan+rvv10 | 500 | Cu20Zn16Si8 | 12.924 | 24 | −190906.39521 | −0.721 | 2.3887 |
| Our DFT code | r2scan+rvv10 | 500 | Cu20Zn16Si8 | 12.924 | 24 | −190906.28542 | −0.384 | 1.3517 |
| Our DFT code | r2scan+rvv10 | 500 | Cu20Zn16Si8 | 12.924 | 24 | −190906.66657 | −0.730 | 1.2020 |
| Our DFT code | r2scan+rvv10 | 500 | Cu20Zn16Si8 | 12.924 | 24 | −190906.35401 | −0.358 | 1.5438 |
| Our DFT code | r2scan+rvv10 | 500 | Cu20Zn16Si8 | 12.924 | 24 | −190906.14999 | −0.612 | 2.8010 |
| Our DFT code | r2scan+rvv10 | 500 | Cu20Zn16Si8 | 12.924 | 24 | −190906.10172 | −0.522 | 1.7621 |
| Our DFT code | r2scan+rvv10 | 500 | Cu20Zn16Si8 | 12.924 | 24 | −190906.30806 | −0.580 | 1.6628 |
| Our DFT code | r2scan+rvv10 | 500 | Cu20Zn16Si8 | 12.924 | 24 | −190906.57508 | −0.820 | 1.1662 |
| Our DFT code | r2scan+rvv10 | 500 | Cu20Zn16Si8 | 12.924 | 24 | −190906.35646 | −0.567 | 1.8401 |
| Our DFT code | r2scan+rvv10 | 500 | Cu20Zn16Si8 | 12.924 | 24 | −190906.81371 | −1.202 | 1.4938 |
| Our DFT code | r2scan+rvv10 | 500 | Cu20Zn16Si8 | 12.924 | 24 | −190906.63168 | −1.087 | 1.2042 |
| Our DFT code | r2scan+rvv10 | 500 | Cu20Zn16Si8 | 12.924 | 24 | −190905.81411 | 0.046 | 2.0548 |
| Our DFT code | r2scan+rvv10 | 500 | Cu20Zn16Si8 | 12.924 | 24 | −190906.38833 | −0.558 | 1.3427 |
